# More states and competing phases in DFT: TbPrHf2F14

DFT here is VASP in r²SCAN+rVV10.

S200, as DFT relaxed it:
Pc; a 4.798, b 9.789, c 8.911, α 90.0, β 91.9, γ 90.0
Tb 2a 0.516 0.543 0.262
Pr 2a 0.463 0.043 0.736
Hf 2a 0.953 0.281 0.042
Hf 2a 0.042 0.769 0.957
F 2a 0.306 0.727 0.151
F 2a 0.324 0.372 0.400
F 2a 0.684 0.243 0.846
F 2a 0.674 0.864 0.594
F 2a 0.832 0.929 0.867
F 2a 0.945 0.097 0.637
F 2a 0.171 0.441 0.133
F 2a 0.083 0.600 0.365
F 2a 0.796 0.346 0.579
F 2a 0.802 0.663 0.784
F 2a 0.185 0.850 0.430
F 2a 0.188 0.181 0.216
F 2a 0.634 0.577 0.525
F 2a 0.366 0.090 0.468
Tb has 9 F at 2.22–2.50 Å; Pr has 10 F at 2.36–2.66 Å; Hf has 8 F at 1.98–2.36 Å.

The relaxation of S200 on the coarser k-mesh, printed by the script:
step   energy/eV  volume/Å³  force/(eV/Å)  pressure/GPa  cycles
   1  -543.23145    420.114        0.1979        -0.149       8
   2  -543.26428    418.266        0.0192        -0.003      13

VASP's OSZICAR for S200, on the final 5×3×3 k-mesh:
       N       E                     dE             d eps       ncg     rms          rms(c)
DAV:   1    -0.543621671568E+03   -0.54362E+03   -0.10626E+01  7528   0.142E+01    0.781E+01
DAV:   2    -0.543284387754E+03    0.33728E+00   -0.12544E+00  8848   0.683E+00    0.524E+01
DAV:   3    -0.543293897774E+03   -0.95100E-02   -0.42009E-01  8832   0.277E+00    0.731E+00
DAV:   4    -0.543264832247E+03    0.29066E-01   -0.13785E-01  9048   0.226E+00    0.516E-01
DAV:   5    -0.543264792896E+03    0.39351E-04   -0.10100E-02  8984   0.519E-01    0.865E-01
DAV:   6    -0.543264737990E+03    0.54906E-04   -0.68836E-04  9816   0.187E-01    0.264E-01
DAV:   7    -0.543264722883E+03    0.15107E-04   -0.75066E-05  7872   0.531E-02    0.116E-01
DAV:   8    -0.543264724889E+03   -0.20062E-05   -0.19269E-05  5168   0.519E-02
   1 F= -.54326472E+03 E0= -.54326472E+03  d E =-.171858E-53

S228, as DFT relaxed it:
P21; a 4.804, b 9.792, c 8.903, α 90.0, β 91.9, γ 90.0
Tb 2a 0.486 0.958 0.237
Pr 2a 0.534 0.545 0.263
Hf 2a 0.952 0.275 0.041
Hf 2a 0.958 0.725 0.545
F 2a 0.312 0.743 0.156
F 2a 0.319 0.366 0.400
F 2a 0.837 0.934 0.867
F 2a 0.947 0.097 0.636
F 2a 0.799 0.346 0.572
F 2a 0.811 0.668 0.788
F 2a 0.670 0.131 0.093
F 2a 0.691 0.772 0.351
F 2a 0.085 0.400 0.864
F 2a 0.172 0.562 0.634
F 2a 0.197 0.823 0.720
F 2a 0.187 0.152 0.925
F 2a 0.633 0.585 0.535
F 2a 0.634 0.419 0.023
Tb has 9 F at 2.22–2.50 Å; Pr has 10 F at 2.36–2.67 Å; Hf has 8 F at 1.97–2.36 Å.

The relaxation of S228 on the coarser k-mesh, printed by the script:
step   energy/eV  volume/Å³  force/(eV/Å)  pressure/GPa  cycles
   1  -543.15005    420.334        0.2078        -0.121       8
   2  -543.17875    418.591        0.0146         0.005      11

VASP's OSZICAR for S228, on the final 5×3×3 k-mesh:
       N       E                     dE             d eps       ncg     rms          rms(c)
DAV:   1    -0.543532500901E+03   -0.54353E+03   -0.10604E+01  7592   0.143E+01    0.783E+01
DAV:   2    -0.543198848385E+03    0.33365E+00   -0.12460E+00  8864   0.682E+00    0.524E+01
DAV:   3    -0.543207827848E+03   -0.89795E-02   -0.41542E-01  8896   0.274E+00    0.712E+00
DAV:   4    -0.543179483225E+03    0.28345E-01   -0.13640E-01  9016   0.226E+00    0.515E-01
DAV:   5    -0.543179423198E+03    0.60027E-04   -0.10050E-02  9048   0.518E-01    0.863E-01
DAV:   6    -0.543179372242E+03    0.50956E-04   -0.69662E-04  9752   0.185E-01    0.250E-01
DAV:   7    -0.543179358177E+03    0.14065E-04   -0.69073E-05  7912   0.484E-02    0.911E-02
DAV:   8    -0.543179358661E+03   -0.48464E-06   -0.15108E-05  5120   0.475E-02
   1 F= -.54317936E+03 E0= -.54317936E+03  d E =-.114087E-24

S59, as DFT relaxed it:
P-1; a 7.611, b 8.049, c 8.082, α 79.4, β 83.7, γ 79.3
Tb 2i 0.267 0.772 0.743
Pr 2i 0.778 0.643 0.862
Hf 2i 0.212 0.872 0.231
Hf 2i 0.280 0.278 0.623
F 2i 0.470 0.654 0.917
F 2i 0.106 0.593 0.914
F 2i 0.641 0.976 0.357
F 2i 0.801 0.096 0.020
F 2i 0.819 0.129 0.519
F 2i 0.728 0.469 0.381
F 2i 0.042 0.114 0.229
F 2i 0.048 0.176 0.717
F 2i 0.444 0.286 0.399
F 2i 0.461 0.746 0.302
F 2i 0.364 0.059 0.175
F 2i 0.249 0.274 0.875
F 2i 0.113 0.344 0.432
F 2i 0.224 0.621 0.218
Tb has 8 F at 2.17–2.38 Å; Pr has 9 F at 2.32–2.76 Å; Hf has 7 F at 2.00–2.13 Å.

The relaxation of S59 on the coarser k-mesh, printed by the script:
step   energy/eV  volume/Å³  force/(eV/Å)  pressure/GPa  cycles
   1  -542.81894    487.167        0.3662         -0.16       8
   2  -542.86175    477.483        0.3745         0.732      11
   3  -542.89333    473.484        0.1293        -0.025      12
   4  -542.89717    478.197        0.1213        -0.317      14
   5  -542.90791    476.751        0.0383         0.081      11

VASP's OSZICAR for S59, on the final 3×3×3 k-mesh:
       N       E                     dE             d eps       ncg     rms          rms(c)
DAV:   1    -0.543235186021E+03   -0.54324E+03   -0.10583E+01  6665   0.142E+01    0.789E+01
DAV:   2    -0.542925571702E+03    0.30961E+00   -0.12302E+00  7744   0.659E+00    0.517E+01
DAV:   3    -0.542930032957E+03   -0.44613E-02   -0.39515E-01  7656   0.265E+00    0.412E+00
DAV:   4    -0.542907444439E+03    0.22589E-01   -0.12494E-01  7880   0.217E+00    0.843E-01
DAV:   5    -0.542906980650E+03    0.46379E-03   -0.96961E-03  7824   0.513E-01    0.108E+00
DAV:   6    -0.542906994443E+03   -0.13793E-04   -0.63749E-04  8456   0.157E-01    0.227E-01
DAV:   7    -0.542906968598E+03    0.25844E-04   -0.37923E-05  5368   0.478E-02    0.133E-01
DAV:   8    -0.542906972774E+03   -0.41756E-05   -0.12723E-05  3968   0.307E-02
   1 F= -.54290697E+03 E0= -.54290697E+03  d E =-.145706E-22

S62, as DFT relaxed it:
P1; a 5.595, b 9.119, c 16.302, α 88.9, β 89.5, γ 89.1
Tb 0.045 0.312 0.226
Tb 0.028 0.636 0.901
Tb 0.552 0.659 0.248
Pr 0.579 0.321 0.580
Pr 0.004 0.976 0.565
Pr 0.536 0.986 0.922
Hf 0.046 0.566 0.432
Hf 0.537 0.075 0.371
Hf 0.048 0.228 0.773
Hf 0.538 0.730 0.714
Hf 0.048 0.889 0.108
Hf 0.534 0.409 0.046
F 0.805 0.987 0.436
F 0.979 0.229 0.555
F 0.565 0.256 0.438
F 0.851 0.992 0.022
F 0.877 0.528 0.222
F 0.356 0.944 0.053
F 0.299 0.013 0.457
F 0.065 0.080 0.166
F 0.016 0.389 0.363
F 0.757 0.173 0.290
F 0.790 0.509 0.512
F 0.267 0.156 0.304
F 0.284 0.467 0.505
F 0.528 0.890 0.309
F 0.811 0.649 0.782
F 0.181 0.859 0.900
F 0.568 0.911 0.780
F 0.787 0.657 0.362
F 0.600 0.068 0.590
F 0.297 0.646 0.357
F 0.304 0.649 0.796
F 0.074 0.752 0.493
F 0.019 0.046 0.707
F 0.786 0.790 0.632
F 0.846 0.129 0.858
F 0.291 0.827 0.644
F 0.333 0.157 0.834
F 0.512 0.545 0.653
F 0.739 0.307 0.130
F 0.375 0.443 0.246
F 0.529 0.593 0.111
F 0.771 0.311 0.710
F 0.692 0.753 0.927
F 0.274 0.294 0.684
F 0.229 0.348 0.103
F 0.048 0.411 0.837
F 0.049 0.710 0.039
F 0.821 0.467 0.980
F 0.758 0.828 0.171
F 0.339 0.513 0.959
F 0.233 0.780 0.195
F 0.509 0.222 0.986
Tb has 8 F at 2.18–2.36 Å; Pr has 8 F at 2.29–2.44 Å; Hf has 6 F at 1.98–2.02 Å.

The relaxation of S62 on the coarser k-mesh, printed by the script:
step   energy/eV  volume/Å³  force/(eV/Å)  pressure/GPa  cycles
   1  -813.36707    839.229        0.4294         0.026       9
   2  -813.36554    822.546        0.4218         0.939      12
   3  -813.43482    831.428        0.0363        -0.071      15

VASP's OSZICAR for S62, on the final 4×3×2 k-mesh:
       N       E                     dE             d eps       ncg     rms          rms(c)
DAV:   1    -0.813969508917E+03   -0.81397E+03   -0.16408E+01  9935   0.141E+01    0.101E+02
DAV:   2    -0.813456084580E+03    0.51342E+00   -0.21635E+00 11620   0.698E+00    0.628E+01
DAV:   3    -0.813458326640E+03   -0.22421E-02   -0.52207E-01 11900   0.236E+00    0.242E+00
DAV:   4    -0.813436095700E+03    0.22231E-01   -0.13565E-01 11710   0.172E+00    0.237E+00
DAV:   5    -0.813435150866E+03    0.94483E-03   -0.12012E-02 12080   0.518E-01    0.206E+00
DAV:   6    -0.813435066180E+03    0.84686E-04   -0.84635E-04 11910   0.145E-01    0.185E-01
DAV:   7    -0.813435025957E+03    0.40223E-04   -0.60244E-05  8250   0.477E-02    0.775E-02
DAV:   8    -0.813435019764E+03    0.61935E-05   -0.25478E-05  5880   0.234E-02
   1 F= -.81343502E+03 E0= -.81343502E+03  d E =-.135928E-20

HfF4, as DFT relaxed it:
P21/c; a 5.517, b 5.539, c 7.885, α 90.0, β 106.6, γ 90.0
Hf 4e 0.788 0.330 0.329
F 4e 0.142 0.341 0.524
F 4e 0.001 0.537 0.206
F 4e 0.476 0.536 0.231
F 4e 0.681 0.247 0.548
Hf has 8 F at 2.02–2.17 Å.

The relaxation of HfF4 on the coarser k-mesh, printed by the script:
step   energy/eV  volume/Å³  force/(eV/Å)  pressure/GPa  cycles
   1  -317.74361      236.2        0.0603        -2.578      10
   2  -317.78347    231.142        0.0231         0.034      10
   3  -317.78389     230.84        0.0048        -0.025      11

VASP's OSZICAR for HfF4, on the final 5×4×3 k-mesh:
       N       E                     dE             d eps       ncg     rms          rms(c)
DAV:   1    -0.317996164697E+03   -0.31800E+03   -0.67435E+00  6606   0.145E+01    0.751E+01
DAV:   2    -0.317800518839E+03    0.19565E+00   -0.50854E-01  7560   0.598E+00    0.497E+01
DAV:   3    -0.317795173390E+03    0.53454E-02   -0.18081E-01  7320   0.185E+00    0.603E+00
DAV:   4    -0.317784487412E+03    0.10686E-01   -0.35817E-02  7424   0.144E+00    0.435E-01
DAV:   5    -0.317784286945E+03    0.20047E-03   -0.33362E-03  7584   0.383E-01    0.748E-01
DAV:   6    -0.317784247588E+03    0.39358E-04   -0.15994E-04  7728   0.102E-01    0.256E-01
DAV:   7    -0.317784224195E+03    0.23393E-04   -0.40169E-06  4080   0.203E-02    0.194E-01
DAV:   8    -0.317784230242E+03   -0.60471E-05   -0.17881E-06  3256   0.141E-02    0.997E-02
DAV:   9    -0.317784226335E+03    0.39069E-05   -0.57309E-07  3208   0.756E-03
   1 F= -.31778423E+03 E0= -.31778423E+03  d E =-.902128E-38
